# A shear to the peak of the stress for S36: Ca9Ge4Kr5O27

Its self-consistent runs, the preliminary ones and those for corrections included. Energies and band edges depend on the program, functional, cutoff and k-points. A gap that is reported also takes in k-points off these meshes
| Program | Functional | Cutoff (eV) | Cell | Å³/atom | k-points | Energy (eV) | Band edges on its mesh (eV) | Pressure (GPa) | Largest force (eV/Å) |
| --- | --- | --- | --- | --- | --- | --- | --- | --- | --- |
| Our DFT code | r2scan+rvv10 (spin) | 500 | Ca9Ge4Kr5O27 | 17.942 | 7 | −64055.37331 | 3.8995 4.4514 | −0.347 | 0.1858 |
| Our DFT code | r2scan+rvv10 (spin) | 500 | Ca9Ge4Kr5O27 | 17.520 | 13 | −64055.45672 | 4.1681 4.6692 | −0.059 | 0.0075 |
| Our DFT code | r2scan+rvv10 (spin) | 500 | Ca9Ge4Kr5O27 | 17.520 | 13 | −64055.44968 | 4.1682 4.6693 | 0.003 | 0.0072 |
| Our DFT code | r2scan+rvv10 (spin) | 500 | Ca9Ge4Kr5O27 | 17.520 | 30 | −64055.44959 | 4.1722 4.6691 | 0.003 | 0.0072 |
| Our DFT code | r2scan+rvv10 (spin) | 500 | Ca9Ge4Kr5O27 | 17.520 | 26 | −64055.44772 | 4.1853 4.6626 | 0.010 | 0.0013 |
| Our DFT code | r2scan+rvv10 (spin) | 500 | Ca9Ge4Kr5O27 | 17.695 | 26 | −64055.43154 | 4.0435 4.6091 | −0.326 | 0.0013 |
| Our DFT code | r2scan+rvv10 (spin) | 500 | Ca9Ge4Kr5O27 | 17.695 | 26 | −64055.43175 | 4.1104 4.5812 | −0.314 | 0.0012 |
| Our DFT code | r2scan+rvv10 (spin) | 500 | Ca9Ge4Kr5O27 | 17.695 | 26 | −64055.44591 | 4.0940 4.5505 | −0.084 | 0.0018 |
| Our DFT code | r2scan+rvv10 (spin) | 500 | Ca9Ge4Kr5O27 | 17.520 | 26 | −64055.44162 | 4.1798 4.6735 | 0.016 | 0.0016 |
| Our DFT code | r2scan+rvv10 (spin) | 500 | Ca9Ge4Kr5O27 | 17.520 | 26 | −64055.44656 | 4.2081 4.6475 | 0.012 | 0.0020 |
| Our DFT code | r2scan+rvv10 (spin) | 500 | Ca9Ge4Kr5O27 | 17.553 | 26 | −64055.44805 | 4.1636 4.6439 | −0.002 | 0.0017 |
| Our DFT code | r2scan+rvv10 (spin) | 500 | Ca9Ge4Kr5O27 | 17.652 | 26 | −64055.42866 | 4.1326 4.5900 | 0.007 | 0.0017 |
| Our DFT code | r2scan+rvv10 (spin) | 500 | Ca9Ge4Kr5O27 | 17.648 | 26 | −64055.42873 | 4.1291 4.5997 | −0.000 | 0.0011 |
| Our DFT code | r2scan+rvv10 (spin) | 500 | Ca9Ge4Kr5O27 | 17.586 | 26 | −64055.44356 | 4.1550 4.6227 | −0.001 | 0.0017 |
| Our DFT code | r2scan+rvv10 (spin) | 500 | Ca9Ge4Kr5O27 | 17.619 | 26 | −64055.43687 | 4.1424 4.6079 | 0.001 | 0.0014 |
| Our DFT code | r2scan+rvv10 (spin) | 500 | Ca9Ge4Kr5O27 | 17.614 | 26 | −64055.43688 | 4.1449 4.6111 | 0.000 | 0.0013 |
| Our DFT code | r2scan+rvv10 (spin) | 500 | Ca9Ge4Kr5O27 | 17.642 | 26 | −64055.42874 | 4.1343 4.6023 | 0.004 | 0.0011 |
| Our DFT code | r2scan+rvv10 (spin) | 500 | Ca9Ge4Kr5O27 | 17.650 | 26 | −64055.42873 | 4.1307 4.5982 | 0.001 | 0.0018 |
| Our DFT code | r2scan+rvv10 (spin) | 500 | Ca9Ge4Kr5O27 | 17.686 | 26 | −64055.41975 | 4.1230 4.5784 | 0.004 | 0.0018 |
| Our DFT code | r2scan+rvv10 (spin) | 500 | Ca9Ge4Kr5O27 | 17.686 | 26 | −64055.41975 | 4.1228 4.5797 | −0.000 | 0.0024 |
| Our DFT code | r2scan+rvv10 (spin) | 500 | Ca9Ge4Kr5O27 | 17.722 | 26 | −64055.41038 | 4.1176 4.5616 | −0.001 | 0.0017 |
| Our DFT code | r2scan+rvv10 (spin) | 500 | Ca9Ge4Kr5O27 | 17.717 | 26 | −64055.41038 | 4.1199 4.5650 | −0.002 | 0.0018 |
| Our DFT code | r2scan+rvv10 (spin) | 500 | Ca9Ge4Kr5O27 | 17.748 | 26 | −64055.40100 | 4.1424 4.5558 | −0.014 | 0.0293 |
| Our DFT code | r2scan+rvv10 (spin) | 500 | Ca9Ge4Kr5O27 | 17.748 | 26 | −64055.42223 | 4.0368 4.5590 | 0.014 | 0.0013 |
| Our DFT code | r2scan+rvv10 (spin) | 500 | Ca9Ge4Kr5O27 | 17.755 | 26 | −64055.42475 | 4.0292 4.5570 | −0.021 | 0.0019 |
| Our DFT code | r2scan+rvv10 (spin) | 500 | Ca9Ge4Kr5O27 | 17.721 | 26 | −64055.42509 | 4.0425 4.5731 | 0.001 | 0.0019 |
| Our DFT code | r2scan+rvv10 (spin) | 500 | Ca9Ge4Kr5O27 | 17.729 | 26 | −64055.42510 | 4.0389 4.5687 | −0.002 | 0.0008 |
| Our DFT code | r2scan+rvv10 (spin) | 500 | Ca9Ge4Kr5O27 | 17.701 | 26 | −64055.41510 | 4.1206 4.5724 | −0.001 | 0.0022 |
| Our DFT code | r2scan+rvv10 (spin) | 500 | Ca9Ge4Kr5O27 | 17.732 | 26 | −64055.40568 | 4.1200 4.5619 | −0.005 | 0.0017 |
| Our DFT code | r2scan+rvv10 (spin) | 500 | Ca9Ge4Kr5O27 | 17.727 | 26 | −64055.40568 | 4.1226 4.5644 | 0.002 | 0.0015 |
